# Excerpts of the magnetic runs: FrMnCl3 (part 2 of 4)

These runs are our DFT code's, and start from VASP's structure. Unless another functional is named they are based on r²SCAN, with a Hubbard U where the polymorph has one.

The nominal charges in FrMnCl3 are Fr +1, Mn +2 and Cl -1.

Our DFT code, the lowest of the runs with spin–orbit coupling, polymorph S5. Fully relativistic potentials give this energy a zero of its own.
Magnetization: |M| = 0.0000 μB,  M = (+0.0000, -0.0000, +0.0000) μB
E sigma→0 (E₀):  -174407.479269 eV
--- Hubbard shell moments (per corrected site; Tr N in electrons; μ in μ_B) ---
  shell 0 (Mn): Tr N=5.2352  μ_S=(+0.0019, -3.3899, +3.3028)  μ_L=(+0.0000, -0.0017, +0.0017)  μ=(+0.0019, -3.3916, +3.3045)
  shell 1 (Mn): Tr N=5.2352  μ_S=(-0.0019, +3.3899, -3.3028)  μ_L=(-0.0000, +0.0017, -0.0017)  μ=(-0.0019, +3.3917, -3.3045)
  shell 2 (Mn): Tr N=5.2352  μ_S=(-0.0019, +3.3899, -3.3028)  μ_L=(-0.0000, +0.0017, -0.0017)  μ=(-0.0019, +3.3917, -3.3045)
  shell 3 (Mn): Tr N=5.2352  μ_S=(+0.0019, -3.3899, +3.3028)  μ_L=(-0.0000, -0.0017, +0.0017)  μ=(+0.0019, -3.3917, +3.3045)
  shell 4 (Mn): Tr N=5.2352  μ_S=(-0.0019, +3.3899, -3.3028)  μ_L=(-0.0000, +0.0017, -0.0017)  μ=(-0.0019, +3.3916, -3.3045)
  (the other shells' lines are left out)



Our DFT code, high-frequency dielectric tensor by linear response in HSE06, polymorph S5, and the hybrid's share of exact exchange
  2.789   -0.000   -0.000
 -0.000    2.882    0.077
 -0.000    0.077    2.885
3 / trace = 3 / 8.557 = 0.351
Our DFT code warned that the k-mesh looks too coarse for this response.

On the structure relaxed in r2SCAN+EpsX+D4, polymorph S5 (40 atoms, P6_3/mmc, 28.896 Å³ an atom). The gaps are between the points of a coarse k-mesh, and so are upper limits
method and order                E (eV)         gap (eV)  net moment (μB)  moments (μB)
r2SCAN+EpsX+D4, lowest order    -175070.12007  7.528     0.0              Mn +4.54,-4.54,-4.54,+4.54,-4.54,+4.54,+4.54,-4.54
r2SCAN+EpsX+D4, parallel spins  -175069.94765  6.884     40.0             Mn +4.55,+4.55,+4.55,+4.55,+4.55,+4.55,+4.55,+4.55
HSE06+D4, lowest order          -174924.22932  5.409     0.0              Mn +4.47,-4.47,-4.47,+4.47,-4.47,+4.47,+4.47,-4.47

The lowest order's own cell after that relaxation, and its moments over 0.3 μB, polymorph S5
a =  -7.3444  -0.0146  -0.0051  (Å; length 7.344)
b =   0.0207  -8.6614  -8.8782  (Å; length 12.403)
c =   0.0123  -9.0813   8.8615  (Å; length 12.688)
element  fractional position   moment (μB)
Mn       0.4995 0.6486 0.2167  +4.54
Mn       0.9996 0.6486 0.7166  -4.54
Mn       0.4997 0.3986 0.2166  -4.54
Mn       0.9996 0.3986 0.7168  +4.54
Mn       0.9995 0.1486 0.7167  -4.54
Mn       0.4996 0.1486 0.2166  +4.54
Mn       0.9997 0.8986 0.7166  +4.54
Mn       0.4996 0.8986 0.2168  -4.54

Starting structure, polymorph S15, from a relaxation in r²SCAN+rVV10 that didn't meet its tolerances
atoms  volume (Å³ an atom)
20     31.311

Our DFT code, linear response in r²SCAN+U, polymorph S15, in a first state, with U in = Mn 4.0 eV, cell repeated 1×1×1
Crystal: 20 atoms, lattice volume = 626.222 Å³
Mn (atom 12 and its equivalents): n₀ = 5.2088, χ₀ = -0.0524 eV⁻¹, χ = -0.0456 eV⁻¹, U = 2.865 eV
Mn (atom 13 and its equivalents): n₀ = 5.2259, χ₀ = -0.0567 eV⁻¹, χ = -0.0483 eV⁻¹, U = 3.047 eV
Mn (atom 14 and its equivalents): n₀ = 5.2068, χ₀ = -0.0521 eV⁻¹, χ = -0.0453 eV⁻¹, U = 2.885 eV
Mn (atom 15 and its equivalents): n₀ = 5.2100, χ₀ = -0.0521 eV⁻¹, χ = -0.0452 eV⁻¹, U = 2.918 eV

Our DFT code, linear response in r²SCAN+U, polymorph S15, in the lowest state of the search below, with U in = Mn 2.93 eV, cell repeated 1×1×1
Crystal: 20 atoms, lattice volume = 626.222 Å³
Mn (atom 12 and its equivalents): n₀ = 5.2307, χ₀ = -0.0606 eV⁻¹, χ = -0.0513 eV⁻¹, U = 3.001 eV
Mn (atom 13 and its equivalents): n₀ = 5.2488, χ₀ = -0.0653 eV⁻¹, χ = -0.0541 eV⁻¹, U = 3.165 eV
Mn (atom 14 and its equivalents): n₀ = 5.2284, χ₀ = -0.0602 eV⁻¹, χ = -0.0509 eV⁻¹, U = 3.015 eV
Mn (atom 15 and its equivalents): n₀ = 5.2318, χ₀ = -0.0601 eV⁻¹, χ = -0.0508 eV⁻¹, U = 3.049 eV

U by element, polymorph S15. The U used comes from the state before the last search, as the mean over that element's sites, and the last column is how far it moves when recalculated in that search's lowest state
element  U used (eV)  from             change (eV)
Mn       2.93         linear response  0.13

Occupation-matrix control in r²SCAN+U, polymorph S15, Mn with 5 electrons: 5 of 5 starts converged (the shell has 1 high-spin filling), and the lowest 5 are listed
start                        above lowest (eV an ion)  gap (eV)  moments (μB)
↑ z2 xz yz x2-y2 xy, ↓ none  0.0000                    4.08      Mn |m| 4.32 to 4.38
↑ z2 xz yz xy, ↓ xz          1.4651                    2.50      Mn |m| 2.62 to 4.37
↑ z2 xz yz xy, ↓ xy          1.9595                    2.38      Mn |m| 2.62 to 2.69
↑ xz yz xy, ↓ yz xy          2.4558                    3.30      Mn |m| 0.88 to 0.92
↑ xz yz xy, ↓ xz xy          2.4593                    3.36      Mn |m| 0.88 to 0.91

Our DFT code, U-ramping in r²SCAN+U, polymorph S15 (some columns)
ramp step   1: up U = 0.0000 eV  F+E_penalty+E_count = -87552.19050367 eV  (n_scf = 20, accepted)
ramp step   2: up U = 0.2500 eV  F+E_penalty+E_count = -87552.02536124 eV  (n_scf = 11, accepted)
ramp step   3: up U = 0.5000 eV  F+E_penalty+E_count = -87551.86378167 eV  (n_scf = 11, accepted)
ramp step   4: up U = 1.0000 eV  F+E_penalty+E_count = -87551.55099831 eV  (n_scf = 12, accepted)
ramp step   5: up U = 1.5000 eV  F+E_penalty+E_count = -87551.25154345 eV  (n_scf = 12, accepted)
ramp step   6: up U = 2.2500 eV  F+E_penalty+E_count = -87550.82607237 eV  (n_scf = 12, accepted)
ramp step   7: up U = 2.9300 eV  F+E_penalty+E_count = -87550.46350294 eV  (n_scf = 12, accepted)

The routes to the ground state at that U, polymorph S15. Each is named for its start, which the run is free to leave. The fillings tried have the nominal charge's count of electrons, or one within an electron of it. Where none of them beat the state that the search began with, an element's lowest filling is that state's
route                          E (eV)        gap (eV)  moments (μB)
lowest of all                  -87550.52633  4.243     Mn -4.37,+4.31,-4.37,+4.36
each element's lowest filling  -87550.4635   4.081     Mn +4.37,+4.32,+4.38,+4.37
Our code's search              -87550.52633  4.243     Mn -4.37,+4.31,-4.37,+4.36
U-ramping                      -87550.4635   4.081     Mn +4.37,+4.32,+4.38,+4.37

The state that goes on, after relaxation of the cell and atoms in r²SCAN+U+D4, polymorph S15
state      atoms  volume (Å³ an atom)  space group  E (eV)        gap (eV)  moments (μB)
filling 1  20     32.7                 P1           -87552.16457  4.07      Mn +4.42,+4.36,+4.42,+4.41

The primitive cell to which the supercells and wavevectors below refer, and its spins, polymorph S15
a =   9.2664  -0.0760   0.1327  (Å; length 9.268)
b =   3.8423   8.4340   0.0354  (Å; length 9.268)
c =   3.3700   3.0729   8.3781  (Å; length 9.539)
element  fractional position   moment (μB)
Mn       0.1944 0.3065 0.3198  +4.42
Mn       0.2861 0.6541 0.2210  +4.36
Mn       0.6233 0.6115 0.8983  +4.42
Mn       0.8794 0.4274 0.6421  +4.41

Collinear spin orders in r²SCAN+U, polymorph S15: the lowest 14 of 26, each against parallel spins in its own supercell (rows of the matrix on the primitive cell)
supercell    spins     above parallel (meV a primitive cell)  gap (eV)
100/011/002  udduduud  -47.568                                4.26
110/020/001  ududdudu  -47.528                                4.25
200/010/001  ududdudu  -47.518                                4.25
100/010/002  udduduud  -47.511                                4.26
100/010/001  udud      -44.450                                4.25
101/010/002  udduduud  -44.205                                4.25
110/020/001  uududdud  -41.775                                4.24
100/011/002  uuuddddu  -41.709                                4.27
100/010/001  uddu      -39.932                                4.19
100/011/002  ududdudu  -36.633                                4.26
110/020/001  udduduud  -36.615                                4.22
100/010/001  uudu      -31.406                                4.16
100/010/001  uuud      -31.191                                4.21
100/010/001  uduu      -26.958                                4.13

The order that is called the lowest from here on, polymorph S15
udduduud in 100/011/002

Heisenberg fit, E = −Σ J s·s′ over pairs of unit spins within 7.0 Å, polymorph S15: 26 orders, rms energy 32.449 meV, rms miss of an order that is left out 0.151 meV
pair   distance (Å)  pairs a cell  J (meV)  error (meV)
Mn–Mn  3.27–3.27     1             -10.217  0.025
Mn–Mn  3.31–3.31     1             -5.458   0.024
Mn–Mn  3.53–3.53     1             -4.614   0.025
Mn–Mn  3.62–3.62     1             -1.841   0.024
Mn–Mn  4.77–4.77     1             -3.425   0.025
Mn–Mn  5.24–5.24     1             -0.813   0.027
Mn–Mn  6.20–6.20     1             -0.015   0.024
Mn–Mn  6.63–6.63     1             -0.035   0.025
Mn–Mn  6.74–6.74     1             0.032    0.028
Mn–Mn  6.85–6.85     1             -0.064   0.027

Our DFT code, HSE06, polymorph S15, the lowest order, run in supercell 100/011/002
Crystal: 40 atoms, lattice volume = 1308.011 Å³
Magnetization: 0.0000 μB (220.0000 up, 220.0000 down)
Absolute magnetization: 39.5128 μB (∫|ρ↑−ρ↓|, with the PAW one-centre terms)
E sigma→0 (E₀):  -174911.405236 eV

Our DFT code, HSE06, polymorph S15, a rival (udud in 100/010/001), run in supercell 100/011/002
Crystal: 40 atoms, lattice volume = 1308.011 Å³
Magnetization: 0.0000 μB (220.0000 up, 220.0000 down)
Absolute magnetization: 39.4445 μB (∫|ρ↑−ρ↓|, with the PAW one-centre terms)
E sigma→0 (E₀):  -174911.401526 eV

That rival above the lowest order, polymorph S15. It is the closest among the orders that fit one supercell with the lowest, kept their moments before the hybrid and differ from it in the fitted pairs' alignments. The hybrid's difference is rounded to a hundredth of a meV
functional  meV a primitive cell
r²SCAN+U    3.118
HSE06       1.860
other orders that lie below that rival in r²SCAN+U and weren't run in HSE06: 3, the nearest within 0.040 meV of the lowest

Classical Monte Carlo on the fitted couplings, without anisotropy, polymorph S15. The order parameter m is the root of the spins' share in their strongest wavevector, and the other columns are the largest cell's. χ is from the net moment's mean square with nothing subtracted, so in a cell with a net moment it grows with the cell
T (K)  m, 384 spins  m, 1536 spins  m, 4000 spins  C (k_B a spin)  χ (μB/T a spin)  net moment / saturation  wavevector
1.22   0.456         0.570          0.529          0.86            0.112            0.003                    0 0 0.5
1.62   0.426         0.578          0.302          0.99            0.115            0.003                    0 0 0.5
2      0.361         0.434          0.241          1.15            0.0926           0.003                    0 0.1 0.5
2.65   0.374         0.335          0.172          0.76            0.0927           0.003                    0.1 0.4 0.6
3.52   0.364         0.247          0.176          0.92            0.0784           0.004                    0.1 0.2 0.6
4.67   0.335         0.220          0.151          0.77            0.0706           0.004                    0 0.1 0.5
5.78   0.327         0.197          0.136          0.79            0.0677           0.004                    0 0.3 0.5

Peaks in that Monte Carlo, polymorph S15
spins  peak of m's variance (K)  maximum of smoothed C (K)  its height (k_B a spin)
384    1.31                      1.74                       0.95
1536   2.66                      1.86                       0.98
4000   2.35                      3.78                       0.96
peak of m's variance for 8 sets of couplings drawn from the fit's errors, each cooled through half as many temperatures, 384 spins (K): 1.38, 1.42, 1.63, 1.68, 1.27, 1.4, 1.41, 1.41
their standard deviation (K): 0.14
m at the lowest temperature (1.22 K), from the smallest cell to the largest: 0.456, 0.570, 0.529
the largest cell's strongest wavevector at the 11 temperatures below the peak: 0 0.1 0.5 at 5; 0 0 0.5 at 4; 0.1 0 0.6 at 1; 0.1 0.9 0.6 at 1
its highest m there: 0.529, too low to establish an order with one wavevector

The lowest order after its own relaxation in r²SCAN+U+D4, polymorph S15. A supercell has its own k-mesh, so this energy doesn't compare with the primitive cell's
state         atoms  volume (Å³ an atom)  space group  E (eV)         gap (eV)  moments (μB)
lowest order  40     32.651               P1           -175104.42529  4.255     Mn +4.42,-4.35,-4.41,+4.41,-4.42,+4.35,+4.41,-4.41



Our DFT code, the lowest of the runs with spin–orbit coupling, polymorph S15. Fully relativistic potentials give this energy a zero of its own.
Magnetization: |M| = 0.0000 μB,  M = (-0.0000, -0.0000, -0.0000) μB
E sigma→0 (E₀):  -174403.103172 eV
--- Hubbard shell moments (per corrected site; Tr N in electrons; μ in μ_B) ---
  shell 0 (Mn): Tr N=5.2184  μ_S=(+3.8289, +1.4033, -2.4280)  μ_L=(+0.0020, +0.0013, -0.0016)  μ=(+3.8310, +1.4046, -2.4296)
  shell 1 (Mn): Tr N=5.2391  μ_S=(-3.8039, -1.3942, +2.4121)  μ_L=(-0.0022, -0.0006, +0.0012)  μ=(-3.8062, -1.3948, +2.4133)
  shell 2 (Mn): Tr N=5.2200  μ_S=(-3.8239, -1.4015, +2.4247)  μ_L=(-0.0024, -0.0006, +0.0011)  μ=(-3.8263, -1.4021, +2.4258)
  shell 3 (Mn): Tr N=5.2236  μ_S=(+3.8223, +1.4009, -2.4238)  μ_L=(+0.0015, +0.0006, -0.0013)  μ=(+3.8239, +1.4015, -2.4251)
  shell 4 (Mn): Tr N=5.2184  μ_S=(-3.8289, -1.4033, +2.4280)  μ_L=(-0.0020, -0.0013, +0.0016)  μ=(-3.8310, -1.4046, +2.4296)
  (the other shells' lines are left out)



Our DFT code, high-frequency dielectric tensor by linear response in HSE06, polymorph S15, and the hybrid's share of exact exchange
  2.663    0.003   -0.056
  0.003    2.680    0.019
 -0.056    0.019    2.676
3 / trace = 3 / 8.018 = 0.374

On the structure relaxed in r2SCAN+EpsX+D4, polymorph S15 (40 atoms, P1, 32.082 Å³ an atom). The gaps are between the points of a coarse k-mesh, and so are upper limits
method and order                E (eV)         gap (eV)  net moment (μB)  moments (μB)
r2SCAN+EpsX+D4, lowest order    -175062.75385  6.881     0.0              Mn +4.46,-4.39,-4.45,+4.45,-4.46,+4.39,+4.45,-4.45
r2SCAN+EpsX+D4, parallel spins  -175062.65196  6.742     40.0             Mn +4.46,+4.40,+4.46,+4.45,+4.46,+4.40,+4.46,+4.45
HSE06+D4, lowest order          -174919.945    4.679     0.0              Mn +4.38,-4.31,-4.37,+4.37,-4.38,+4.31,+4.37,-4.37

The lowest order's own cell after that relaxation, and its moments over 0.3 μB, polymorph S15
a =  -9.2141   0.0805  -0.1492  (Å; length 9.216)
b =   0.4511   5.3371  -8.2847  (Å; length 9.865)
c =   2.0329 -11.5080  -8.2044  (Å; length 14.279)
element  fractional position   moment (μB)
Mn       0.9914 0.4944 0.1863  +4.46
Mn       0.7762 0.7163 0.0631  -4.39
Mn       0.1225 0.3558 0.7458  -4.45
Mn       0.0862 0.3933 0.9645  +4.45
Mn       0.4914 0.9944 0.6863  -4.46
Mn       0.2762 0.2163 0.5631  +4.39
Mn       0.6225 0.8558 0.2458  +4.45
Mn       0.5862 0.8933 0.4645  -4.45

Starting structure, polymorph S19, from a relaxation in r²SCAN+rVV10 that didn't meet its tolerances
atoms  volume (Å³ an atom)
20     32.661

Our DFT code, linear response in r²SCAN+U, polymorph S19, in a first state, with U in = Mn 4.0 eV, cell repeated 1×1×1
Crystal: 20 atoms, lattice volume = 653.212 Å³
Mn (atom 12 and its equivalents): n₀ = 5.2144, χ₀ = -0.0530 eV⁻¹, χ = -0.0459 eV⁻¹, U = 2.926 eV
Mn (atom 13 and its equivalents): n₀ = 5.2138, χ₀ = -0.0528 eV⁻¹, χ = -0.0457 eV⁻¹, U = 2.921 eV
Mn (atom 14 and its equivalents): n₀ = 5.2067, χ₀ = -0.0524 eV⁻¹, χ = -0.0455 eV⁻¹, U = 2.905 eV
Mn (atom 15 and its equivalents): n₀ = 5.2071, χ₀ = -0.0527 eV⁻¹, χ = -0.0457 eV⁻¹, U = 2.919 eV

Our DFT code, linear response in r²SCAN+U, polymorph S19, in the lowest state of the search below, with U in = Mn 2.92 eV, cell repeated 1×1×1
Crystal: 20 atoms, lattice volume = 653.212 Å³
Mn (atom 12 and its equivalents): n₀ = 5.2367, χ₀ = -0.0611 eV⁻¹, χ = -0.0515 eV⁻¹, U = 3.049 eV
Mn (atom 13 and its equivalents): n₀ = 5.2360, χ₀ = -0.0609 eV⁻¹, χ = -0.0514 eV⁻¹, U = 3.044 eV
Mn (atom 14 and its equivalents): n₀ = 5.2286, χ₀ = -0.0607 eV⁻¹, χ = -0.0512 eV⁻¹, U = 3.040 eV
Mn (atom 15 and its equivalents): n₀ = 5.2290, χ₀ = -0.0611 eV⁻¹, χ = -0.0515 eV⁻¹, U = 3.053 eV

U by element, polymorph S19. The U used comes from the state before the last search, as the mean over that element's sites, and the last column is how far it moves when recalculated in that search's lowest state
element  U used (eV)  from             change (eV)
Mn       2.92         linear response  0.13

Occupation-matrix control in r²SCAN+U, polymorph S19, Mn with 5 electrons: 5 of 5 starts converged (the shell has 1 high-spin filling), and the lowest 5 are listed
start                        above lowest (eV an ion)  gap (eV)  moments (μB)
↑ z2 xz yz x2-y2 xy, ↓ none  0.0000                    4.07      Mn |m| 4.34 to 4.38
↑ xz yz x2-y2 xy, ↓ yz       1.9720                    2.47      Mn |m| 2.61 to 2.69
↑ xz yz x2-y2 xy, ↓ xz       1.9738                    2.38      Mn |m| 2.61 to 2.69
↑ xz yz xy, ↓ yz xy          2.4659                    3.71      Mn |m| 0.87 to 0.91
↑ xz yz xy, ↓ xz yz          2.4713                    3.60      Mn |m| 0.87 to 0.90

Our DFT code, U-ramping in r²SCAN+U, polymorph S19 (some columns)
ramp step   1: up U = 0.0000 eV  F+E_penalty+E_count = -87552.34799905 eV  (n_scf = 22, accepted)
ramp step   2: up U = 0.2500 eV  F+E_penalty+E_count = -87552.18385822 eV  (n_scf = 11, accepted)
ramp step   3: up U = 0.5000 eV  F+E_penalty+E_count = -87552.02325785 eV  (n_scf = 11, accepted)
ramp step   4: up U = 1.0000 eV  F+E_penalty+E_count = -87551.71236843 eV  (n_scf = 12, accepted)
ramp step   5: up U = 1.5000 eV  F+E_penalty+E_count = -87551.41472505 eV  (n_scf = 12, accepted)
ramp step   6: up U = 2.2500 eV  F+E_penalty+E_count = -87550.99182339 eV  (n_scf = 12, accepted)
ramp step   7: up U = 2.9200 eV  F+E_penalty+E_count = -87550.63658351 eV  (n_scf = 12, accepted)

The routes to the ground state at that U, polymorph S19. Each is named for its start, which the run is free to leave. The fillings tried have the nominal charge's count of electrons, or one within an electron of it. Where none of them beat the state that the search began with, an element's lowest filling is that state's
route                          E (eV)        gap (eV)  moments (μB)
lowest of all                  -87550.68228  4.214     Mn -4.33,-4.33,+4.37,+4.37
each element's lowest filling  -87550.63658  4.073     Mn +4.34,+4.34,+4.38,+4.37
Our code's search              -87550.68228  4.214     Mn -4.33,-4.33,+4.37,+4.37
U-ramping                      -87550.63658  4.073     Mn +4.34,+4.34,+4.38,+4.37

The state that goes on, after relaxation of the cell and atoms in r²SCAN+U+D4, polymorph S19
state      atoms  volume (Å³ an atom)  space group  E (eV)        gap (eV)  moments (μB)
filling 1  20     33.418               P-1          -87552.48008  4.314     Mn +4.41,+4.41,+4.36,+4.36

The primitive cell to which the supercells and wavevectors below refer, and its spins, polymorph S19
a =   7.7029   0.4628   0.9113  (Å; length 7.770)
b =  -3.1540   8.6875   0.0309  (Å; length 9.242)
c =  -0.5252  -3.1282   9.5714  (Å; length 10.083)
element  fractional position   moment (μB)
Mn       0.6411 0.1398 0.0043  +4.41
Mn       0.4597 0.9103 0.2451  +4.41
Mn       0.4333 0.7930 0.6641  +4.36
Mn       0.6674 0.2572 0.5853  +4.36

Collinear spin orders in r²SCAN+U, polymorph S19: the lowest 14 of 19, each against parallel spins in its own supercell (rows of the matrix on the primitive cell)
supercell    spins     above parallel (meV a primitive cell)  gap (eV)
101/011/002  uududdud  -36.018                                4.65
100/011/002  uududdud  -35.903                                4.65
100/010/002  uduududd  -35.792                                4.64
110/020/001  ududdudu  -32.783                                4.64
200/010/001  uudddduu  -32.627                                4.70
100/010/001  uudd      -32.539                                4.62
100/010/001  uddu      -21.881                                4.65
200/010/001  udduduud  -21.700                                4.61
110/020/001  uuuudddd  -21.413                                4.62
100/010/001  udud      -20.069                                4.65
200/010/001  ududdudu  -20.010                                4.63
100/010/001  uduu      -20.008                                4.45
110/020/001  uudddduu  -19.739                                4.68
100/010/002  uuuddddu  -18.381                                4.62

The order that is called the lowest from here on, polymorph S19
uududdud in 101/011/002

Heisenberg fit, E = −Σ J s·s′ over pairs of unit spins within 7.0 Å, polymorph S19: 19 orders, rms energy 24.687 meV, rms miss of an order that is left out 0.199 meV
pair   distance (Å)  pairs a cell  J (meV)  error (meV)
Mn–Mn  3.63–3.63     1             -1.786   0.034
Mn–Mn  4.03–4.03     2             -4.261   0.016
Mn–Mn  4.43–4.43     1             -0.409   0.035
Mn–Mn  4.62–4.62     2             -3.798   0.017
Mn–Mn  5.59–5.59     1             -0.124   0.037
Mn–Mn  5.66–5.66     2             -0.069   0.018
Mn–Mn  6.50–6.50     1             -0.012   0.037

Our DFT code, HSE06, polymorph S19, the lowest order, run in supercell 101/011/002
Crystal: 40 atoms, lattice volume = 1336.734 Å³
Magnetization: 0.0000 μB (220.0000 up, 220.0000 down)
Absolute magnetization: 39.6284 μB (∫|ρ↑−ρ↓|, with the PAW one-centre terms)
E sigma→0 (E₀):  -174912.268109 eV

Our DFT code, HSE06, polymorph S19, a rival (uudd in 100/010/001), run in supercell 101/011/002
Crystal: 40 atoms, lattice volume = 1336.734 Å³
Magnetization: 0.0000 μB (220.0000 up, 220.0000 down)
Absolute magnetization: 39.7827 μB (∫|ρ↑−ρ↓|, with the PAW one-centre terms)
E sigma→0 (E₀):  -174912.251577 eV

That rival above the lowest order, polymorph S19. It is the closest among the orders that fit one supercell with the lowest, kept their moments before the hybrid and differ from it in the fitted pairs' alignments. The hybrid's difference is rounded to a hundredth of a meV
functional  meV a primitive cell
r²SCAN+U    3.478
HSE06       8.270
other orders that lie below that rival in r²SCAN+U and weren't run in HSE06: 4, the nearest within 0.115 meV of the lowest

Classical Monte Carlo on the fitted couplings, without anisotropy, polymorph S19. The order parameter m is the root of the spins' share in their strongest wavevector, and the other columns are the largest cell's. χ is from the net moment's mean square with nothing subtracted, so in a cell with a net moment it grows with the cell
T (K)  m, 384 spins  m, 1152 spins  m, 3840 spins  C (k_B a spin)  χ (μB/T a spin)  net moment / saturation  wavevector
0.767  0.663         0.695          0.829          0.85            0.0493           0.001                    0 0.5 0.5
1.02   0.695         0.761          0.786          1.12            0.0439           0.001                    0 0.5 0.5
1.35   0.632         0.609          0.677          1.13            0.0425           0.002                    0 0.5 0.5
1.79   0.612         0.556          0.525          1.09            0.0438           0.002                    0 0.5 0.5
2.22   0.523         0.495          0.439          1.08            0.0412           0.002                    0.083 0.5 0.5
2.94   0.475         0.404          0.301          0.90            0.0438           0.003                    0.167 0.5 0.5
3.9    0.467         0.335          0.251          0.93            0.0493           0.003                    0.25 0.5 0.5

Peaks in that Monte Carlo, polymorph S19
spins  peak of m's variance (K)  maximum of smoothed C (K)  its height (k_B a spin)
384    3.11                      3.39                       1.10
1152   1.59                      1.79                       1.09
3840   2.0                       4.5                        1.13
peak of m's variance for 8 sets of couplings drawn from the fit's errors, each cooled through half as many temperatures, 384 spins (K): 1.8, 1.83, 1.01, 0.96, 3.18, 2.41, 2.81, 2.32
their standard deviation (K): 0.8
m at the lowest temperature (0.767 K), from the smallest cell to the largest: 0.663, 0.695, 0.829
the largest cell's strongest wavevector at the 14 temperatures below the peak: 0 0.5 0.5 at 14
its highest m there: 0.829

The lowest order after its own relaxation in r²SCAN+U+D4, polymorph S19. A supercell has its own k-mesh, so this energy doesn't compare with the primitive cell's
state         atoms  volume (Å³ an atom)  space group  E (eV)         gap (eV)  moments (μB)
lowest order  40     33.366               P-1          -175105.03817  4.657     Mn +4.40,+4.40,-4.35,+4.35,-4.40,-4.40,+4.35,-4.35



Our DFT code, the lowest of the runs with spin–orbit coupling, polymorph S19. Fully relativistic potentials give this energy a zero of its own.
Magnetization: |M| = 0.0000 μB,  M = (+0.0000, +0.0000, +0.0000) μB
E sigma→0 (E₀):  -174403.784025 eV
--- Hubbard shell moments (per corrected site; Tr N in electrons; μ in μ_B) ---
  shell 0 (Mn): Tr N=5.2189  μ_S=(+2.1975, -2.2743, +3.5346)  μ_L=(+0.0014, -0.0015, +0.0020)  μ=(+2.1989, -2.2758, +3.5365)
  shell 1 (Mn): Tr N=5.2190  μ_S=(+2.1975, -2.2743, +3.5346)  μ_L=(+0.0014, -0.0015, +0.0020)  μ=(+2.1989, -2.2758, +3.5365)
  shell 2 (Mn): Tr N=5.2318  μ_S=(-2.1891, +2.2657, -3.5211)  μ_L=(-0.0011, +0.0009, -0.0020)  μ=(-2.1902, +2.2666, -3.5231)
  shell 3 (Mn): Tr N=5.2318  μ_S=(+2.1891, -2.2657, +3.5211)  μ_L=(+0.0011, -0.0009, +0.0020)  μ=(+2.1902, -2.2666, +3.5231)
  shell 4 (Mn): Tr N=5.2189  μ_S=(-2.1975, +2.2743, -3.5346)  μ_L=(-0.0014, +0.0015, -0.0020)  μ=(-2.1989, +2.2758, -3.5365)
  (the other shells' lines are left out)



Our DFT code, high-frequency dielectric tensor by linear response in HSE06, polymorph S19, and the hybrid's share of exact exchange
  2.555    0.018    0.020
  0.018    2.662   -0.025
  0.020   -0.025    2.642
3 / trace = 3 / 7.859 = 0.382
Our DFT code warned that the k-mesh looks too coarse for this response.

On the structure relaxed in r2SCAN+EpsX+D4, polymorph S19 (40 atoms, P-1, 32.829 Å³ an atom). The gaps are between the points of a coarse k-mesh, and so are upper limits
method and order                E (eV)         gap (eV)  net moment (μB)  moments (μB)
r2SCAN+EpsX+D4, lowest order    -175062.42144  7.405     0.0              Mn +4.44,+4.44,-4.40,+4.40,-4.44,-4.44,+4.40,-4.40
r2SCAN+EpsX+D4, parallel spins  -175062.33859  7.116     40.0             Mn +4.45,+4.45,+4.41,+4.41,+4.45,+4.45,+4.41,+4.41
HSE06+D4, lowest order          -174920.50209  5.159     0.0              Mn +4.36,+4.36,-4.31,+4.31,-4.36,-4.36,+4.31,-4.31

The lowest order's own cell after that relaxation, and its moments over 0.3 μB, polymorph S19
a =   4.5251   9.1057   0.9435  (Å; length 10.212)
b =   3.6611  -5.5403  -9.5422  (Å; length 11.626)
c =  -7.1327   2.6391 -10.4035  (Å; length 12.887)
element  fractional position   moment (μB)
Mn       0.8878 0.7484 0.2468  +4.44
Mn       0.0630 0.1521 0.6032  +4.44
Mn       0.7813 0.9880 0.3477  -4.40
Mn       0.6694 0.4126 0.0023  +4.40
Mn       0.3877 0.2484 0.7468  -4.44
Mn       0.5630 0.6521 0.1032  -4.44
Mn       0.2813 0.4880 0.8477  +4.40
Mn       0.1694 0.9126 0.5023  -4.40

Starting structure, polymorph S20, from a relaxation in r²SCAN+rVV10 that didn't meet its tolerances
atoms  volume (Å³ an atom)
15     31.870

Our DFT code, linear response in r²SCAN+U, polymorph S20, in a first state, with U in = Mn 4.0 eV, cell repeated 1×1×1
Crystal: 15 atoms, lattice volume = 478.054 Å³
Mn (atom 9 and its equivalents): n₀ = 5.2357, χ₀ = -0.0594 eV⁻¹, χ = -0.0500 eV⁻¹, U = 3.154 eV
Mn (atom 10 and its equivalents): n₀ = 5.1907, χ₀ = -0.0501 eV⁻¹, χ = -0.0440 eV⁻¹, U = 2.734 eV
Mn (atom 11 and its equivalents): n₀ = 5.2287, χ₀ = -0.0579 eV⁻¹, χ = -0.0491 eV⁻¹, U = 3.088 eV

Our DFT code, linear response in r²SCAN+U, polymorph S20, in the lowest state of the search below, with U in = Mn 2.99 eV, cell repeated 1×1×1
Crystal: 15 atoms, lattice volume = 478.054 Å³
Mn (atom 9 and its equivalents): n₀ = 5.2580, χ₀ = -0.0679 eV⁻¹, χ = -0.0556 eV⁻¹, U = 3.261 eV
Mn (atom 10 and its equivalents): n₀ = 5.2107, χ₀ = -0.0578 eV⁻¹, χ = -0.0496 eV⁻¹, U = 2.874 eV
Mn (atom 11 and its equivalents): n₀ = 5.2507, χ₀ = -0.0663 eV⁻¹, χ = -0.0547 eV⁻¹, U = 3.198 eV

U by element, polymorph S20. The U used comes from the state before the last search, as the mean over that element's sites, and the last column is how far it moves when recalculated in that search's lowest state
element  U used (eV)  from             change (eV)
Mn       2.99         linear response  0.12

Occupation-matrix control in r²SCAN+U, polymorph S20, Mn with 5 electrons: 5 of 5 starts converged (the shell has 1 high-spin filling), and the lowest 5 are listed
start                        above lowest (eV an ion)  gap (eV)  moments (μB)
↑ z2 xz yz x2-y2 xy, ↓ none  0.0000                    3.72      Mn |m| 4.32 to 4.39
↑ xz yz x2-y2 xy, ↓ xy       0.8850                    1.11      Mn |m| 2.69 to 4.38
↑ z2 xz yz xy, ↓ xy          1.9666                    2.32      Mn |m| 2.59 to 2.72
↑ xz yz xy, ↓ yz xy          2.4305                    3.18      Mn |m| 0.83 to 0.93
↑ xz yz xy, ↓ xz xy          2.4311                    3.17      Mn |m| 0.83 to 0.93

Our DFT code, U-ramping in r²SCAN+U, polymorph S20 (some columns)
ramp step   1: up U = 0.0000 eV  F+E_penalty+E_count = -65663.81073581 eV  (n_scf = 20, accepted)
ramp step   2: up U = 0.2500 eV  F+E_penalty+E_count = -65663.68289957 eV  (n_scf = 11, accepted)
ramp step   3: up U = 0.5000 eV  F+E_penalty+E_count = -65663.55784467 eV  (n_scf = 11, accepted)
ramp step   4: up U = 1.0000 eV  F+E_penalty+E_count = -65663.31583787 eV  (n_scf = 12, accepted)
ramp step   5: up U = 1.5000 eV  F+E_penalty+E_count = -65663.08424397 eV  (n_scf = 12, accepted)
ramp step   6: up U = 2.2500 eV  F+E_penalty+E_count = -65662.75538438 eV  (n_scf = 12, accepted)
ramp step   7: up U = 2.9900 eV  F+E_penalty+E_count = -65662.45142775 eV  (n_scf = 12, accepted)

The routes to the ground state at that U, polymorph S20. Each is named for its start, which the run is free to leave. The fillings tried have the nominal charge's count of electrons, or one within an electron of it. Where none of them beat the state that the search began with, an element's lowest filling is that state's
route                          E (eV)        gap (eV)  moments (μB)
lowest of all                  -65662.5489   3.948     Mn -4.30,+4.38,+4.31
each element's lowest filling  -65662.45143  3.717     Mn +4.32,+4.39,+4.32
Our code's search              -65662.5489   3.948     Mn -4.30,+4.38,+4.31
U-ramping                      -65662.45143  3.717     Mn +4.32,+4.39,+4.32

The state that goes on, after relaxation of the cell and atoms in r²SCAN+U+D4, polymorph S20
state      atoms  volume (Å³ an atom)  space group  E (eV)        gap (eV)  moments (μB)
filling 1  15     34.535               P1           -65664.39051  4.369     Mn +4.44,+4.39,+4.35

The primitive cell to which the supercells and wavevectors below refer, and its spins, polymorph S20
a =   8.4854  -0.3667  -0.6024  (Å; length 8.515)
b =  -0.4160   7.3570   0.0149  (Å; length 7.369)
c =   3.3700   2.9394   8.0730  (Å; length 9.229)
element  fractional position   moment (μB)
Mn       0.8629 0.6069 0.2275  +4.44
Mn       0.7560 0.1005 0.3876  +4.39
Mn       0.1067 0.3744 0.9571  +4.35

Collinear spin orders in r²SCAN+U, polymorph S20: the lowest 14 of 32, each against parallel spins in its own supercell (rows of the matrix on the primitive cell)
supercell    spins   above parallel (meV a primitive cell)  gap (eV)
110/020/001  uuuddd  -23.218                                4.62
100/020/001  uudddu  -23.217                                4.63
101/011/002  uudddu  -23.160                                4.63
100/011/002  uuuddd  -23.136                                4.61
100/010/001  udu     -20.588                                4.50
200/010/001  uddduu  -20.561                                4.59
101/010/002  ududud  -20.527                                4.59
100/010/002  uddduu  -20.523                                4.58
101/010/002  uddduu  -19.169                                4.63
100/010/002  ududud  -19.143                                4.61
200/010/001  ududud  -19.063                                4.61
100/010/001  udd     -19.058                                4.58
200/010/001  uuuudd  -18.729                                4.50
200/010/001  uuuddd  -16.903                                4.59

The order that is called the lowest from here on, polymorph S20
uudddu in 100/020/001
It lies 0.001 meV a primitive cell above uuuddd in 110/020/001, and is taken because a near-tie goes to the earlier supercell in a fixed list, and to parallel spins.

Heisenberg fit, E = −Σ J s·s′ over pairs of unit spins within 8.0 Å, polymorph S20: 32 orders, rms energy 16.259 meV, rms miss of an order that is left out 0.047 meV
pair   distance (Å)  pairs a cell  J (meV)  error (meV)
Mn–Mn  3.49–3.49     1             -2.548   0.007
Mn–Mn  3.71–3.71     1             -3.839   0.007
Mn–Mn  3.99–3.99     1             -4.500   0.007
Mn–Mn  4.40–4.40     1             -3.141   0.007
Mn–Mn  5.36–5.36     1             0.011    0.007
Mn–Mn  6.88–6.88     1             -0.003   0.007
Mn–Mn  7.35–7.37     4             -0.022   0.002
Mn–Mn  7.38–7.38     1             -0.014   0.007
Mn–Mn  7.40–7.40     1             -0.040   0.007
Mn–Mn  7.46–7.46     1             -0.001   0.007
Mn–Mn  7.76–7.78     2             0.001    0.005
Mn–Mn  7.78–7.78     1             -0.012   0.007
Mn–Mn  7.87–7.87     1             0.007    0.007
Mn–Mn  7.90–7.90     1             -0.048   0.007
